# A search for hops corrected by DFT for F1-1: BaMgZnCd2O5

Its self-consistent runs
| Program | Functional | Cutoff (eV) | Cell | Å³/atom | k-points | Energy (eV) | Pressure (GPa) | Largest force (eV/Å) |
| --- | --- | --- | --- | --- | --- | --- | --- | --- |
| VASP | r2scan+rvv10 (charge +2) | 600 | Ba12Mg12Cd24Zn12O59 | 13.603 | 1 | −1538.82538 | −2.365 | 0.9719 |
| VASP | r2scan+rvv10 (charge +2) | 600 | Ba12Mg12Cd24Zn12O59 | 13.603 | 1 | −1539.39763 | −2.037 | 0.3437 |
| VASP | r2scan+rvv10 (charge +2) | 600 | Ba12Mg12Cd24Zn12O59 | 13.603 | 1 | −1539.46485 | −1.887 | 0.1460 |
| VASP | r2scan+rvv10 (charge +2) | 600 | Ba12Mg12Cd24Zn12O59 | 13.603 | 1 | −1539.62415 | −1.962 | 0.4558 |
| VASP | r2scan+rvv10 (charge +2) | 600 | Ba12Mg12Cd24Zn12O59 | 13.603 | 1 | −1539.70458 | −1.784 | 0.2620 |
| VASP | r2scan+rvv10 (charge +2) | 600 | Ba12Mg12Cd24Zn12O59 | 13.603 | 1 | −1539.72482 | −1.840 | 0.0215 |
| VASP | r2scan+rvv10 (charge +2) | 600 | Ba12Mg12Cd24Zn12O59 | 13.603 | 1 | −1539.58263 | −1.427 | 0.2974 |
| VASP | r2scan+rvv10 (charge +2) | 600 | Ba12Mg12Cd24Zn12O59 | 13.603 | 1 | −1539.63463 | −1.364 | 0.0226 |
| VASP | r2scan+rvv10 (charge +2) | 600 | Ba12Mg12Cd24Zn12O59 | 13.603 | 1 | −1539.59438 | −1.423 | 0.2332 |
| VASP | r2scan+rvv10 (charge +2) | 600 | Ba12Mg12Cd24Zn12O59 | 13.603 | 1 | −1539.63038 | −1.426 | 0.0160 |
| VASP | r2scan+rvv10 (charge +2) | 600 | Ba12Mg12Cd24Zn12O59 | 13.603 | 1 | −1537.63387 | −1.317 | 0.1911 |
| VASP | r2scan+rvv10 (charge +2) | 600 | Ba12Mg12Cd24Zn12O59 | 13.603 | 1 | −1537.67061 | −1.273 | 0.0288 |
| VASP | r2scan+rvv10 (charge +2) | 600 | Ba12Mg12Cd24Zn12O59 | 13.603 | 1 | −1537.77847 | −1.448 | 0.2943 |
| VASP | r2scan+rvv10 (charge +2) | 600 | Ba12Mg12Cd24Zn12O59 | 13.603 | 1 | −1537.81797 | −1.391 | 0.0822 |
